# Excerpts of the magnetic runs: SmMgScInF11

The nominal charges in SmMgScInF11 are Sm +3, Mg +2, Sc +3, In +3 and F -1.

Starting structure, polymorph F2 (state F2-1), as r²SCAN+rVV10 relaxed it
atoms  volume (Å³ an atom)
45     13.481

Our DFT code, linear response in r²SCAN+U, polymorph F2, in a first state, with U in = Sm 4.0 eV, cell repeated 2×1×1
Crystal: 90 atoms, lattice volume = 1213.294 Å³
Sm (atom 42 and its equivalents): n₀ = 5.0995, χ₀ = -0.0375 eV⁻¹, χ = -0.0347 eV⁻¹, U = 2.095 eV
Sm (atom 43 and its equivalents): n₀ = 5.0971, χ₀ = -0.0358 eV⁻¹, χ = -0.0334 eV⁻¹, U = 2.007 eV
Sm (atom 44 and its equivalents): n₀ = 5.0972, χ₀ = -0.0357 eV⁻¹, χ = -0.0333 eV⁻¹, U = 2.000 eV

Mean energy of the shell's filled levels (eV), polymorph F2, and the U at which r²SCAN+U meets HSE06: U in + (HSE06 − at U in) / (at U in + 1 − at U in)
element  measured from                      HSE06  at U in  at U in + 1  U (eV)
Sm       the mean of the filled F p levels  1.34   0.259    -0.325       2.15

Our DFT code, linear response in r²SCAN+U, polymorph F2, in the lowest state of the search below, with U in = Sm 2.15 eV, cell repeated 2×1×1
Crystal: 90 atoms, lattice volume = 1213.294 Å³
Sm (atom 42 and its equivalents): n₀ = 5.1277, χ₀ = -0.0500 eV⁻¹, χ = -0.0442 eV⁻¹, U = 2.624 eV
Sm (atom 43 and its equivalents): n₀ = 5.1244, χ₀ = -0.0478 eV⁻¹, χ = -0.0426 eV⁻¹, U = 2.540 eV
Sm (atom 44 and its equivalents): n₀ = 5.1244, χ₀ = -0.0476 eV⁻¹, χ = -0.0425 eV⁻¹, U = 2.531 eV

U by element, polymorph F2. The U used comes from the state before the last search, as the mean over that element's sites, and the last column is how far it moves when recalculated in that search's lowest state
element  U used (eV)  from              change (eV)
Sm       2.15         matched to HSE06  0.41
Sm's change is to a value by linear response, so it mixes two definitions of U

Occupation-matrix control in r²SCAN+U, polymorph F2, Sm with 5 electrons: 37 of 37 starts converged, and the lowest 30 end within 1 meV an ion of each other.
  
above lowest (eV an ion)  gap (eV)  moments (μB)
0.0000                    3.30      Sm |m| 4.86 to 4.86

The routes to the ground state at that U, polymorph F2. Each is named for its start, which the run is free to leave. The fillings tried have the nominal charge's count of electrons, or one within an electron of it. Where none of them beat the state that the search began with, an element's lowest filling is that state's
route                          E (eV)         gap (eV)  moments (μB)
lowest of all                  -80605.07014   3.338     Sm +4.86,-4.86,+4.86
each element's lowest filling  -80605.07003   3.303     Sm +4.86,+4.86,+4.86
Our code's search              -80605.07001   3.304     Sm +4.86,+4.86,+4.86
U-ramping                      not converged            none

Unlike fillings after relaxation of the cell and atoms in r²SCAN+U+D4, polymorph F2. The spin orders are calculated on filling 1
state      atoms  volume (Å³ an atom)  space group  E (eV)        gap (eV)  moments (μB)
filling 1  45     13.629               P1           -80607.40039  3.314     Sm +4.85,+4.85,+4.85
filling 2  45     13.616               P1           -80607.24626  2.99      Sm +4.85,+4.85,+4.85

The same in HSE06+D4, polymorph F2
state      E (eV)        gap (eV)  moments (μB)
filling 1  -80466.87922  5.794     Sm +4.84,+4.85,+4.84
filling 2  -80466.86903  5.75      Sm +4.85,+4.85,+4.84

The primitive cell to which the supercells and wavevectors below refer, and its spins, polymorph F2
a =   5.4959   0.0060  -0.0001  (Å; length 5.496)
b =   0.0734   6.7595   0.0076  (Å; length 6.760)
c =   1.4463   0.0693  16.5090  (Å; length 16.572)
element  fractional position   moment (μB)
Sm       0.5966 0.4982 0.4776  +4.85
Sm       0.8552 0.9954 0.0392  +4.85
Sm       0.5830 0.4959 0.1496  +4.85

Collinear spin orders in r²SCAN+U, polymorph F2, with the occupation matrices held (which in tests changed such energies by up to about a third): the lowest 14 of 33, each against parallel spins in its own supercell (rows of the matrix on the primitive cell)
supercell    spins   above parallel (meV a primitive cell)  gap (eV)
101/010/002  uududu  -0.093                                 3.35
101/010/002  ududud  -0.091                                 3.35
200/010/001  ududud  -0.090                                 3.35
101/010/002  uudddu  -0.084                                 3.35
200/010/001  uudddu  -0.084                                 3.35
100/010/001  udu     -0.081                                 3.35
100/010/002  ududud  -0.080                                 3.35
100/010/002  uududu  -0.077                                 3.35
100/010/001  uud     -0.077                                 3.35
100/010/002  uudddu  -0.077                                 3.35
100/011/002  uudddu  -0.051                                 3.34
100/011/002  uuudud  -0.044                                 3.33
100/011/002  uudduu  -0.041                                 3.33
100/011/002  uuuddd  -0.039                                 3.34

The order that is called the lowest from here on, polymorph F2
udu in 100/010/001
It lies 0.012 meV a primitive cell above uududu in 101/010/002, and is taken because a near-tie goes to the earlier supercell in a fixed list, and to parallel spins.

Heisenberg fit, E = −Σ J s·s′ over pairs of unit spins within 10.75 Å, polymorph F2: 33 orders, rms energy 0.056 meV, rms miss of an order that is left out 0.004 meV
pair   distance (Å)  pairs a cell  J (meV)         error (meV)
Sm–Sm  4.06–4.07     2             -0.028          0.000
Sm–Sm  5.44–5.50     4             0.004           0.000
Sm–Sm  5.62–5.70     2             0.008           0.001
Sm–Sm  6.76–6.76     3             -0.001          0.000
Sm–Sm  7.33–7.34     1             not determined
Sm–Sm  7.81–7.87     2             not determined
Sm–Sm  8.01–8.05     2             0.000           0.000
Sm–Sm  8.12–8.12     1             not determined
Sm–Sm  8.64–8.72     5             not determined
Sm–Sm  8.76–8.76     3             not determined
Sm–Sm  9.23–9.31     2             not determined
Sm–Sm  9.96–9.99     2             not determined
Sm–Sm  10.10–10.17   4             not determined
Sm–Sm  10.35–10.43   6             not determined
Sm–Sm  10.49–10.49   1             not determined
Sm–Sm  10.64–10.64   1             not determined




No Monte Carlo for polymorph F2, as the fit doesn't determine the couplings: the orders' rms energy is under a tenth of a meV
range of the orders' energies, a spin, over k_B (K): 0.599

The lowest order after its own relaxation in r²SCAN+U+D4, polymorph F2
state         atoms  volume (Å³ an atom)  space group  E (eV)        gap (eV)  moments (μB)
lowest order  45     13.629               P1           -80607.40047  3.343     Sm +4.85,-4.85,+4.85



Our DFT code, the run with spin–orbit coupling, polymorph F2. Fully relativistic potentials give this energy a zero of its own.
  R²SCAN+U gives a shell that isn't half full too little orbital moment, in an f shell by several times, so its orbital and total
  moments here are unreliable
Magnetization: |M| = 4.9757 μB,  M = (+4.9757, -0.0000, -0.0018) μB
E sigma→0 (E₀):  -80520.540889 eV
--- Hubbard shell moments (per corrected site; Tr N in electrons; μ in μ_B) ---
  shell 0 (Sm): Tr N=5.1288  μ_S=(+4.9380, -0.0001, -0.0016)  μ_L=(-0.5390, -0.0001, +0.0433)  μ=(+4.3989, -0.0003, +0.0417)
  shell 1 (Sm): Tr N=5.1249  μ_S=(-4.9353, -0.0003, +0.0018)  μ_L=(+0.5391, +0.0074, -0.0451)  μ=(-4.3962, +0.0071, -0.0433)
  shell 2 (Sm): Tr N=5.1246  μ_S=(+4.9351, +0.0004, -0.0017)  μ_L=(-0.5421, -0.0094, +0.0451)  μ=(+4.3930, -0.0090, +0.0435)

Our DFT code, high-frequency dielectric tensor by linear response in HSE06, polymorph F2, and the hybrid's share of exact exchange
  2.186   -0.003    0.003
 -0.003    2.200    0.001
  0.003    0.001    2.193
3 / trace = 3 / 6.579 = 0.456

On the structure relaxed in r2SCAN+EpsX+D4, polymorph F2 (45 atoms, P1, 13.301 Å³ an atom). The gaps are between the points of a coarse k-mesh, and so are upper limits
method and order                E (eV)        gap (eV)  net moment (μB)  moments (μB)
r2SCAN+EpsX+D4, lowest order    -80571.60069  11.98     5.0              Sm +4.87,-4.87,+4.87
r2SCAN+EpsX+D4, parallel spins  -80571.60068  11.954    15.0             Sm +4.87,+4.87,+4.87
HSE06+D4, lowest order          -80466.72505  5.882     5.0              Sm +4.84,-4.84,+4.84

The lowest order's own cell after that relaxation, and its moments over 0.3 μB, polymorph F2
a =   5.4547   0.0016   0.0024  (Å; length 5.455)
b =   0.0674   6.7034   0.0047  (Å; length 6.704)
c =   1.4429   0.0607  16.3695  (Å; length 16.433)
element  fractional position   moment (μB)
Sm       0.5962 0.4973 0.4776  +4.87
Sm       0.8559 0.9957 0.0388  -4.87
Sm       0.5826 0.4961 0.1495  +4.87

Starting structure, polymorph F3 (state F3-1), as r²SCAN+rVV10 relaxed it
atoms  volume (Å³ an atom)
30     13.461

Our DFT code, linear response in r²SCAN+U, polymorph F3, in a first state, with U in = Sm 4.0 eV, cell repeated 2×1×1
Crystal: 60 atoms, lattice volume = 807.650 Å³
Sm (atom 28 and its equivalents): n₀ = 5.0795, χ₀ = -0.0306 eV⁻¹, χ = -0.0291 eV⁻¹, U = 1.684 eV
Sm (atom 29 and its equivalents): n₀ = 5.0795, χ₀ = -0.0306 eV⁻¹, χ = -0.0291 eV⁻¹, U = 1.684 eV

Mean energy of the shell's filled levels (eV), polymorph F3, and the U at which r²SCAN+U meets HSE06: U in + (HSE06 − at U in) / (at U in + 1 − at U in)
element  measured from                      HSE06  at U in  at U in + 1  U (eV)
Sm       the mean of the filled F p levels  1.147  0.065    -0.504       2.1

Our DFT code, linear response in r²SCAN+U, polymorph F3, in the lowest state of the search below, with U in = Sm 2.1 eV, cell repeated 2×1×1
Crystal: 60 atoms, lattice volume = 807.650 Å³
Sm (atom 28 and its equivalents): n₀ = 5.1041, χ₀ = -0.0416 eV⁻¹, χ = -0.0381 eV⁻¹, U = 2.250 eV
Sm (atom 29 and its equivalents): n₀ = 5.1041, χ₀ = -0.0416 eV⁻¹, χ = -0.0381 eV⁻¹, U = 2.249 eV

U by element, polymorph F3. The U used comes from the state before the last search, as the mean over that element's sites, and the last column is how far it moves when recalculated in that search's lowest state
element  U used (eV)  from              change (eV)
Sm       2.1          matched to HSE06  0.15
Sm's change is to a value by linear response, so it mixes two definitions of U

Occupation-matrix control in r²SCAN+U, polymorph F3, Sm with 5 electrons: 37 of 37 starts converged, and the lowest 18 end within 1 meV an ion of each other.
  
above lowest (eV an ion)  gap (eV)  moments (μB)
0.0000                    3.14      Sm +4.85,+4.85

The routes to the ground state at that U, polymorph F3. Each is named for its start, which the run is free to leave. The fillings tried have the nominal charge's count of electrons, or one within an electron of it. Where none of them beat the state that the search began with, an element's lowest filling is that state's
route                          E (eV)         gap (eV)  moments (μB)
lowest of all                  -53736.43331   3.136     Sm +4.85,+4.85
each element's lowest filling  -53736.4333    3.135     Sm +4.85,+4.85
Our code's search              -53736.4332    3.135     Sm +4.85,+4.85
U-ramping                      not converged            none

Unlike fillings after relaxation of the cell and atoms in r²SCAN+U+D4, polymorph F3. The spin orders are calculated on filling 1
state      atoms  volume (Å³ an atom)  space group  E (eV)        gap (eV)  moments (μB)
filling 1  30     13.69                Pc           -53737.997    3.136     Sm +4.86,+4.86
filling 2  30     13.727               Pc           -53737.98705  3.104     Sm +4.85,+4.85

The primitive cell to which the supercells and wavevectors below refer, and its spins, polymorph F3
a =  -0.0000   5.2657  -0.0002  (Å; length 5.266)
b =  -0.5785  -0.0003   7.6711  (Å; length 7.693)
c =  10.1653  -0.0001   0.0300  (Å; length 10.165)
element  fractional position   moment (μB)
Sm       0.4667 0.7211 0.3321  +4.86
Sm       0.5338 0.2211 0.3321  +4.86

Collinear spin orders in r²SCAN+U, polymorph F3, with the occupation matrices held (which in tests changed such energies by up to about a third): the lowest 14 of 23, each against parallel spins in its own supercell (rows of the matrix on the primitive cell)
supercell    spins   above parallel (meV a primitive cell)  gap (eV)
100/010/003  uuuudd  0.000                                  3.14
100/010/002  uudd    0.000                                  3.14
300/010/001  uuuudd  0.006                                  3.14
101/010/002  uudd    0.010                                  3.15
200/010/001  uudd    0.010                                  3.15
101/010/003  uuuddd  0.098                                  3.15
101/010/003  uududd  0.098                                  3.15
300/010/001  uududd  0.099                                  3.15
300/010/001  uuuddd  0.099                                  3.15
100/020/001  uudd    0.140                                  3.15
100/011/002  uudd    0.140                                  3.15
101/011/002  uudd    0.148                                  3.16
110/020/001  uudd    0.148                                  3.16
101/010/003  uuuddu  0.189                                  3.15

The order that is called the lowest from here on, polymorph F3
uu in 100/010/001

Heisenberg fit, E = −Σ J s·s′ over pairs of unit spins within 10.75 Å, polymorph F3: 23 orders, rms energy 0.179 meV, rms miss of an order that is left out 0.000 meV
pair   distance (Å)  pairs a cell  J (meV)  error (meV)
Sm–Sm  3.86–3.86     2             0.069    0.000
Sm–Sm  5.27–5.27     2             0.002    0.000
Sm–Sm  6.24–6.24     2             0.000    0.000
Sm–Sm  6.81–6.81     2             0.000    0.000
Sm–Sm  7.69–7.69     2             0.000    0.000
Sm–Sm  9.32–9.32     4             -0.000   0.000
Sm–Sm  10.17–10.17   2             0.000    0.000
Sm–Sm  10.53–10.53   2             -0.000   0.000
Sm–Sm  10.61–10.61   2             -0.000   0.000

Our DFT code, HSE06, polymorph F3, the lowest order, run in supercell 100/010/002
Crystal: 60 atoms, lattice volume = 821.414 Å³
Magnetization: 20.0000 μB (264.0000 up, 244.0000 down)
Absolute magnetization: 20.2688 μB (∫|ρ↑−ρ↓|, with the PAW one-centre terms)
E sigma→0 (E₀):  -107282.210074 eV

Our DFT code, HSE06, polymorph F3, a rival (uudd in 100/010/002), run in supercell 100/010/002
Crystal: 60 atoms, lattice volume = 821.414 Å³
Magnetization: 0.0000 μB (254.0000 up, 254.0000 down)
Absolute magnetization: 20.2688 μB (∫|ρ↑−ρ↓|, with the PAW one-centre terms)
E sigma→0 (E₀):  -107282.210074 eV

That rival above the lowest order, polymorph F3. It is the closest among the orders that fit one supercell with the lowest, kept their moments before the hybrid and differ from it in the fitted pairs' alignments. The hybrid's difference is rounded to a hundredth of a meV
functional  meV a primitive cell
r²SCAN+U    0.000
HSE06       0.000
other orders that lie below that rival in r²SCAN+U and weren't run in HSE06: 1, the nearest within 0.000 meV of the lowest

Classical Monte Carlo on the fitted couplings, without anisotropy, polymorph F3. The order parameter m is the root of the spins' share in their strongest wavevector, and the other columns are the largest cell's. χ is from the net moment's mean square with nothing subtracted, so in a cell with a net moment it grows with the cell
T (K)   m, 384 spins  m, 1152 spins  m, 3456 spins  C (k_B a spin)  χ (μB/T a spin)  net moment / saturation  wavevector
0.0158  0.655         0.708          0.615          1.04            4.1e+04          0.187                    0 0 0.375
0.021   0.651         0.646          0.502          0.97            1.32e+04         0.117                    0 0 0.5
0.0279  0.609         0.633          0.524          0.94            7.38e+04         0.336                    0 0 0.375
0.037   0.655         0.609          0.565          0.96            2.19e+04         0.205                    0 0 0.375
0.0492  0.608         0.548          0.476          1.10            2.96e+04         0.274                    0 0 0.125
0.0653  0.558         0.467          0.392          1.10            1.83e+04         0.248                    0 0 0.5
0.0866  0.468         0.417          0.348          1.03            1.06e+04         0.207                    0 0 0.125
0.115   0.420         0.309          0.259          1.22            1.37e+03         0.088                    0 0 0.375
0.152   0.367         0.260          0.191          1.17            1.03e+03         0.085                    0 0 0.375
0.202   0.297         0.201          0.128          1.18            369              0.059                    0 0 0.125
0.269   0.253         0.161          0.101          0.87            133              0.042                    0.056 0 0.375

Peaks in that Monte Carlo, polymorph F3
spins  peak of m's variance (K)  maximum of smoothed C (K)  its height (k_B a spin)
384    0.08                      0.0608                     1.18
1152   0.04                      0.164                      1.30
3456   0.05                      0.123                      1.36
peak of m's variance for 8 sets of couplings drawn from the fit's errors, each cooled through half as many temperatures, 384 spins (K): 0.09, 0.02, 0.03, 0.04, 0.03, 0.1, 0.1, 0.07
their standard deviation (K): 0.03
m at the lowest temperature (0.0111 K), from the smallest cell to the largest: 0.754, 0.718, 0.588
the largest cell's strongest wavevector at the 22 temperatures below the peak: 0 0 0.375 at 13; 0 0 0.125 at 5; 0 0 0.5 at 3; 0 0 0.25 at 1
its highest m there: 0.718

The lowest order after its own relaxation in r²SCAN+U+D4, polymorph F3
state         atoms  volume (Å³ an atom)  space group  E (eV)        gap (eV)  moments (μB)
lowest order  30     13.69                Pc           -53737.99701  3.136     Sm +4.86,+4.86



Our DFT code, the run with spin–orbit coupling, polymorph F3. Fully relativistic potentials give this energy a zero of its own.
  R²SCAN+U gives a shell that isn't half full too little orbital moment, in an f shell by several times, so its orbital and total
  moments here are unreliable
Magnetization: |M| = 9.9522 μB,  M = (+9.9522, -0.0000, +0.0000) μB
E sigma→0 (E₀):  -53680.097932 eV
--- Hubbard shell moments (per corrected site; Tr N in electrons; μ in μ_B) ---
  shell 0 (Sm): Tr N=5.1033  μ_S=(+4.9180, +0.0005, -0.0000)  μ_L=(-0.5955, -0.0098, -0.0078)  μ=(+4.3225, -0.0094, -0.0078)
  shell 1 (Sm): Tr N=5.1033  μ_S=(+4.9180, -0.0005, -0.0000)  μ_L=(-0.5963, +0.0098, -0.0079)  μ=(+4.3217, +0.0093, -0.0080)

Our DFT code, high-frequency dielectric tensor by linear response in HSE06, polymorph F3, and the hybrid's share of exact exchange
  2.191   -0.000    0.003
 -0.000    2.180   -0.000
  0.003   -0.000    2.200
3 / trace = 3 / 6.571 = 0.457

On the structure relaxed in r2SCAN+EpsX+D4, polymorph F3 (30 atoms, Pc, 13.431 Å³ an atom). The gaps are between the points of a coarse k-mesh, and so are upper limits
method and order              E (eV)        gap (eV)  net moment (μB)  moments (μB)
r2SCAN+EpsX+D4, lowest order  -53714.0596   11.78     10.0             Sm +4.88,+4.88
HSE06+D4, lowest order        -53644.36554  5.698     10.0             Sm +4.84,+4.84

The lowest order's own cell after that relaxation, and its moments over 0.3 μB, polymorph F3
a =   0.0000   5.2246  -0.0000  (Å; length 5.225)
b =  -0.5864  -0.0000   7.6312  (Å; length 7.654)
c =  10.1050   0.0000   0.0148  (Å; length 10.105)
element  fractional position   moment (μB)
Sm       0.4669 0.7216 0.3337  +4.88
Sm       0.5337 0.2216 0.3337  +4.88

Starting structure, polymorph S463, as r²SCAN+rVV10 relaxed it
atoms  volume (Å³ an atom)
60     13.561

Our DFT code, linear response in r²SCAN+U, polymorph S463, in a first state, with U in = Sm 4.0 eV, cell repeated 1×1×1
Crystal: 60 atoms, lattice volume = 813.660 Å³
Sm (atom 56 and its equivalents): n₀ = 5.0818, χ₀ = -0.0316 eV⁻¹, χ = -0.0300 eV⁻¹, U = 1.738 eV
Sm (atom 57 and its equivalents): n₀ = 5.0764, χ₀ = -0.0314 eV⁻¹, χ = -0.0297 eV⁻¹, U = 1.751 eV
Sm (atom 58 and its equivalents): n₀ = 5.0779, χ₀ = -0.0308 eV⁻¹, χ = -0.0293 eV⁻¹, U = 1.698 eV
Sm (atom 59 and its equivalents): n₀ = 5.0791, χ₀ = -0.0308 eV⁻¹, χ = -0.0293 eV⁻¹, U = 1.683 eV

Mean energy of the shell's filled levels (eV), polymorph S463, and the U at which r²SCAN+U meets HSE06: U in + (HSE06 − at U in) / (at U in + 1 − at U in)
element  measured from                      HSE06  at U in  at U in + 1  U (eV)
Sm       the mean of the filled F p levels  0.979  -0.099   -0.673       2.12

Our DFT code, linear response in r²SCAN+U, polymorph S463, in the lowest state of the search below, with U in = Sm 2.12 eV, cell repeated 1×1×1
Crystal: 60 atoms, lattice volume = 813.660 Å³
Sm (atom 56 and its equivalents): n₀ = 5.1069, χ₀ = -0.0430 eV⁻¹, χ = -0.0391 eV⁻¹, U = 2.311 eV
Sm (atom 57 and its equivalents): n₀ = 5.1014, χ₀ = -0.0432 eV⁻¹, χ = -0.0392 eV⁻¹, U = 2.348 eV
Sm (atom 58 and its equivalents): n₀ = 5.1031, χ₀ = -0.0420 eV⁻¹, χ = -0.0384 eV⁻¹, U = 2.254 eV
Sm (atom 59 and its equivalents): n₀ = 5.1039, χ₀ = -0.0421 eV⁻¹, χ = -0.0384 eV⁻¹, U = 2.251 eV

U by element, polymorph S463. The U used comes from the state before the last search, as the mean over that element's sites, and the last column is how far it moves when recalculated in that search's lowest state
element  U used (eV)  from              change (eV)
Sm       2.12         matched to HSE06  0.17
Sm's change is to a value by linear response, so it mixes two definitions of U

Occupation-matrix control in r²SCAN+U, polymorph S463, Sm with 5 electrons: 37 of 37 starts converged (its two orbital bases give 37 distinct high-spin fillings), and the lowest 10 are listed.
  
start                                           above lowest (eV an ion)  gap (eV)  moments (μB)
↑ z3 yz2 z(x2-y2) xyz x(x2-3y2), ↓ none         0.0000                    2.96      Sm |m| 4.85 to 4.87
↑ x3 z3 y(z2-x2) z(x2-y2) xyz, ↓ none           0.0000                    2.96      Sm |m| 4.85 to 4.87
↑ xz2 z(x2-y2) xyz x(x2-3y2) y(3x2-y2), ↓ none  0.0004                    2.96      Sm |m| 4.85 to 4.87
↑ z3 yz2 xyz x(x2-3y2) y(3x2-y2), ↓ none        0.0004                    2.96      Sm |m| 4.85 to 4.87
↑ y3 z3 y(z2-x2) z(x2-y2) xyz, ↓ none           0.0004                    2.96      Sm |m| 4.85 to 4.87
↑ z3 xz2 yz2 z(x2-y2) x(x2-3y2), ↓ none         0.0005                    2.96      Sm |m| 4.85 to 4.87
↑ x3 z3 x(y2-z2) y(z2-x2) z(x2-y2), ↓ none      0.0010                    2.96      Sm |m| 4.85 to 4.87
↑ xz2 yz2 z(x2-y2) xyz x(x2-3y2), ↓ none        0.0010                    2.96      Sm |m| 4.85 to 4.87
↑ x3 y3 x(y2-z2) z(x2-y2) xyz, ↓ none           0.0010                    2.96      Sm |m| 4.85 to 4.87
↑ y3 z3 x(y2-z2) y(z2-x2) z(x2-y2), ↓ none      0.0012                    2.96      Sm |m| 4.84 to 4.87

The routes to the ground state at that U, polymorph S463. Each is named for its start, which the run is free to leave. The fillings tried have the nominal charge's count of electrons, or one within an electron of it. Where none of them beat the state that the search began with, an element's lowest filling is that state's
route                          E (eV)         gap (eV)  moments (μB)
lowest of all                  -107472.38243  2.961     Sm +4.85,+4.87,+4.86,+4.86
each element's lowest filling  -107472.38238  2.966     Sm +4.85,+4.87,+4.86,+4.86
Our code's search              -107472.36674  2.935     Sm +4.85,+4.87,+4.86,+4.86
U-ramping                      not converged            none

Unlike fillings after relaxation of the cell and atoms in r²SCAN+U+D4, polymorph S463. The spin orders are calculated on filling 1
state      atoms  volume (Å³ an atom)  space group  E (eV)         gap (eV)  moments (μB)
filling 1  60     13.8                 P1           -107475.48965  2.954     Sm +4.85,+4.87,+4.86,+4.86
filling 2  60     13.821               P1           -107475.4813   2.978     Sm +4.85,+4.87,+4.86,+4.86

The primitive cell to which the supercells and wavevectors below refer, and its spins, polymorph S463
a =   5.2630  -0.0022   0.0025  (Å; length 5.263)
b =  -0.0374  10.2582   0.0312  (Å; length 10.258)
c =  -0.0195  -1.8631  15.3305  (Å; length 15.443)
element  fractional position   moment (μB)
Sm       0.5506 0.2962 0.3670  +4.85
Sm       0.4924 0.3608 0.1230  +4.87
Sm       0.5436 0.3428 0.8676  +4.86
Sm       0.4724 0.3265 0.6156  +4.86

Collinear spin orders in r²SCAN+U, polymorph S463, with the occupation matrices held (which in tests changed such energies by up to about a third): the lowest 14 of 29, each against parallel spins in its own supercell (rows of the matrix on the primitive cell)
supercell    spins     above parallel (meV a primitive cell)  gap (eV)
100/020/001  uuuudddd  0.000                                  2.96
110/020/001  uuuudddd  0.040                                  2.96
200/010/001  uuuudddd  0.041                                  2.96
100/011/002  uudddduu  0.081                                  2.96
100/011/002  uuuudddd  0.095                                  2.96
101/010/002  uudddduu  0.115                                  2.96
101/010/002  uuuudddd  0.136                                  2.97
100/010/001  uudd      0.174                                  2.96
100/010/001  uddd      0.175                                  2.95
100/010/001  uduu      0.189                                  2.96
110/020/001  uudddduu  0.210                                  2.97
200/010/001  uudddduu  0.211                                  2.97
110/020/001  uduududd  0.225                                  2.97
200/010/001  uduududd  0.225                                  2.97

The order that is called the lowest from here on, polymorph S463
uuuu in 100/010/001







The lowest order after its own relaxation in r²SCAN+U+D4, polymorph S463
state         atoms  volume (Å³ an atom)  space group  E (eV)         gap (eV)  moments (μB)
lowest order  60     13.8                 P1           -107475.48965  2.954     Sm +4.85,+4.87,+4.86,+4.86



Our DFT code, the run with spin–orbit coupling, polymorph S463. Fully relativistic potentials give this energy a zero of its own.
  R²SCAN+U gives a shell that isn't half full too little orbital moment, in an f shell by several times, so its orbital and total
  moments here are unreliable
Magnetization: |M| = 9.9514 μB,  M = (+9.9514, +0.0034, +0.0013) μB
E sigma→0 (E₀):  -107359.689492 eV
--- Hubbard shell moments (per corrected site; Tr N in electrons; μ in μ_B) ---
  shell 0 (Sm): Tr N=5.1067  μ_S=(+4.9203, +0.0005, +0.0001)  μ_L=(-0.5882, -0.0219, -0.0001)  μ=(+4.3321, -0.0214, -0.0001)
  shell 1 (Sm): Tr N=5.0980  μ_S=(+4.9201, +0.0005, -0.0009)  μ_L=(-0.5812, -0.0094, +0.0317)  μ=(+4.3389, -0.0089, +0.0309)
  shell 2 (Sm): Tr N=5.1025  μ_S=(-4.9196, +0.0018, +0.0003)  μ_L=(+0.5483, -0.0431, -0.0079)  μ=(-4.3713, -0.0413, -0.0076)
  shell 3 (Sm): Tr N=5.1019  μ_S=(+4.9179, +0.0006, +0.0016)  μ_L=(-0.5729, -0.0083, -0.0443)  μ=(+4.3450, -0.0077, -0.0427)

Our DFT code, high-frequency dielectric tensor by linear response in HSE06, polymorph S463, and the hybrid's share of exact exchange
  2.174    0.000    0.001
  0.001    2.187    0.004
  0.002    0.004    2.192
3 / trace = 3 / 6.553 = 0.458

On the structure relaxed in r2SCAN+EpsX+D4, polymorph S463 (60 atoms, P1, 13.569 Å³ an atom). The gaps are between the points of a coarse k-mesh, and so are upper limits
method and order              E (eV)         gap (eV)  net moment (μB)  moments (μB)
r2SCAN+EpsX+D4, lowest order  -107427.54532  11.385    20.0             Sm +4.86,+4.89,+4.88,+4.88
HSE06+D4, lowest order        -107288.24849  5.496     20.0             Sm +4.83,+4.86,+4.85,+4.85

The lowest order's own cell after that relaxation, and its moments over 0.3 μB, polymorph S463
a =   5.2296  -0.0005   0.0019  (Å; length 5.230)
b =  -0.0338  10.2022  -0.0007  (Å; length 10.202)
c =  -0.0218  -1.9003  15.2591  (Å; length 15.377)
element  fractional position   moment (μB)
Sm       0.5503 0.2989 0.3668  +4.87
Sm       0.4924 0.3626 0.1231  +4.89
Sm       0.5431 0.3438 0.8678  +4.88
Sm       0.4736 0.3291 0.6156  +4.88
